# Ordering by a cluster expansion and Monte Carlo: Mg3Ga2B4O12

DFT here is VASP in r²SCAN+rVV10.

## The cells

The lattice of Mg3Ga2B4O12 (F2), in its primitive cell (Å, degrees and fractional coordinates), with the shared sites' fillings Mg 0.6, Ga 0.4
P-3; a 4.688, b 4.688, c 9.845, α 90.0, β 90.0, γ 120.0
Mg/Ga 0.667 0.333 0.470
Mg/Ga 0.667 0.333 0.785
B 0.667 0.333 0.124
O 0.322 0.952 0.872
O 0.281 0.969 0.379
O 0.370 0.322 0.128
O 0.312 0.281 0.621
Mg/Ga 0.333 0.667 0.530
B 0.333 0.667 0.876
Mg/Ga 0.333 0.667 0.215
O 0.048 0.370 0.872
O 0.031 0.312 0.379
O 0.952 0.630 0.128
O 0.969 0.688 0.621
B 0.000 0.000 0.370
B 0.000 0.000 0.630
Mg/Ga 0.000 0.000 0.000
O 0.630 0.678 0.872
O 0.688 0.719 0.379
O 0.678 0.048 0.128
O 0.719 0.031 0.621

The last line of VASP's OSZICAR on the fine mesh, in eV for the primitive cell
O1, 42 atoms: 1 F= -.37647623E+03 E0= -.37647623E+03  d E =-.416267E-24
O2, 42 atoms: 1 F= -.37645011E+03 E0= -.37645011E+03  d E =-.305514E-21
F2-1, 63 atoms: 1 F= -.56466163E+03 E0= -.56466163E+03  d E =-.181192E-24
O4, 21 atoms: 1 F= -.18816908E+03 E0= -.18816908E+03  d E =-.593131E-15
O5, 21 atoms: 1 F= -.18816722E+03 E0= -.18816722E+03  d E =-.121970E-27
O6, 42 atoms: 1 F= -.37618166E+03 E0= -.37618166E+03  d E =-.165361E-16
O7, 42 atoms: 1 F= -.37608008E+03 E0= -.37608008E+03  d E =-.135009E-20
O8, 42 atoms: 1 F= -.37587399E+03 E0= -.37587399E+03  d E =-.155816E-11
O9, 42 atoms: 1 F= -.37576904E+03 E0= -.37576904E+03  d E =-.820987E-19
O10, 42 atoms: 1 F= -.37507398E+03 E0= -.37507398E+03  d E =-.109099E-20
O11, 21 atoms: 1 F= -.18744983E+03 E0= -.18744983E+03  d E =-.123298E-15
O12, 42 atoms: 1 F= -.37480526E+03 E0= -.37480526E+03  d E =-.345634E-23
O13, 42 atoms: 1 F= -.37476186E+03 E0= -.37476186E+03  d E =-.638128E-19
O14, 21 atoms: 1 F= -.18660801E+03 E0= -.18660801E+03  d E =-.927656E-32
O15, 21 atoms: 1 F= -.18648640E+03 E0= -.18648640E+03  d E =-.920654E-26

Orderings in DFT, in meV per atom from the lowest. Those without an earlier name are named O with their rank
| Ordering | Atoms | Space group | Volume (Å³/atom) | Gap in r²SCAN+rVV10 (eV) | DFT | Predicted with it left out |
| --- | --- | --- | --- | --- | --- | --- |
| O1 | 42 | P-1 | 8.77 | 5.089 | 0.00 | 0.01 |
| O2 | 42 | P-1 | 8.77 | 5.041 | 0.62 | −0.19 |
| F2-1 | 63 | P1 | 8.78 | 4.900 | 0.84 | −0.20 |
| O4 | 21 | P3 | 8.80 | 4.597 | 3.29 | 7.73 |
| O5 | 21 | P-3 | 8.83 | 5.019 | 3.38 | 2.54 |
| O6 | 42 | P1 | 8.79 | 4.432 | 7.01 | 7.03 |
| O7 | 42 | P1 | 8.79 | 4.544 | 9.43 | 10.10 |
| O8 | 42 | P1 | 8.84 | 4.352 | 14.34 | 14.37 |
| O9 | 42 | P1 | 8.85 | 4.235 | 16.84 | 17.29 |
| O10 | 42 | P1 | 8.88 | 3.474 | 33.39 | 33.07 |
| O11 | 21 | P3 | 8.90 | 3.327 | 37.54 | 38.29 |
| O12 | 42 | P-1 | 8.91 | 3.384 | 39.78 | 41.28 |
| O13 | 42 | P-1 | 8.90 | 2.857 | 40.82 | 39.59 |
| O14 | 21 | P3 | 8.99 | 2.236 | 77.62 | 76.66 |
| O15 | 21 | P3 | 9.01 | 2.233 | 83.42 | 81.71 |

## The lowest new orderings as DFT relaxed them

O4: a 4.672, b 4.672, c 9.772, α 90.0, β 90.0, γ 120.0
Mg 0.667 0.333 0.474
Mg 0.667 0.333 0.772
B 0.667 0.333 0.124
O 0.321 0.954 0.886
O 0.277 0.963 0.369
O 0.368 0.326 0.126
O 0.312 0.275 0.620
Mg 0.333 0.667 0.534
B 0.333 0.667 0.888
Ga 0.333 0.667 0.229
O 0.046 0.367 0.886
O 0.037 0.314 0.369
O 0.959 0.632 0.126
O 0.964 0.688 0.620
B 0.000 0.000 0.362
B 0.000 0.000 0.628
Ga 0.000 0.000 0.994
O 0.633 0.679 0.886
O 0.686 0.723 0.369
O 0.674 0.041 0.126
O 0.725 0.036 0.620
Energy 3.29 meV per atom.

O5: a 4.683, b 4.683, c 9.763, α 90.0, β 90.0, γ 120.0
Mg 0.667 0.333 0.470
Ga 0.667 0.333 0.776
B 0.667 0.333 0.129
O 0.334 0.960 0.870
O 0.274 0.960 0.375
O 0.373 0.334 0.130
O 0.314 0.274 0.625
Mg 0.333 0.667 0.530
B 0.333 0.667 0.871
Ga 0.333 0.667 0.224
O 0.040 0.373 0.870
O 0.040 0.314 0.375
O 0.960 0.627 0.130
O 0.960 0.686 0.625
B 0.000 0.000 0.366
B 0.000 0.000 0.634
Mg 0.000 0.000 0.000
O 0.627 0.666 0.870
O 0.686 0.726 0.375
O 0.666 0.040 0.130
O 0.726 0.040 0.625
Energy 3.38 meV per atom.

O11: a 4.686, b 4.687, c 9.823, α 90.0, β 90.0, γ 120.0
Mg 0.331 0.666 0.470
Mg 0.332 0.667 0.786
B 0.332 0.667 0.117
O 0.361 0.310 0.880
O 0.313 0.275 0.382
O 0.051 0.363 0.121
O 0.017 0.306 0.620
Ga 0.664 0.333 0.525
B 0.665 0.333 0.884
Mg 0.665 0.333 0.216
O 0.689 0.053 0.880
O 0.723 0.039 0.382
O 0.308 0.947 0.121
O 0.286 0.981 0.620
B 0.998 1.000 0.373
B 0.998 1.000 0.630
Ga 0.998 0.000 0.001
O 0.946 0.637 0.880
O 0.958 0.685 0.382
O 0.636 0.690 0.121
O 0.691 0.712 0.620
Energy 37.54 meV per atom.

O14: a 4.713, b 4.712, c 9.814, α 90.0, β 90.0, γ 120.0
Ga 0.331 0.666 0.471
Ga 0.332 0.667 0.790
B 0.332 0.667 0.124
O 0.369 0.325 0.865
O 0.303 0.285 0.386
O 0.050 0.370 0.126
O 0.041 0.315 0.623
Mg 0.664 0.333 0.532
B 0.665 0.334 0.869
Mg 0.665 0.333 0.210
O 0.674 0.047 0.865
O 0.713 0.020 0.386
O 0.317 0.949 0.125
O 0.271 0.956 0.623
B 0.998 1.000 0.373
B 0.998 0.999 0.632
Mg 0.999 0.000 0.011
O 0.952 0.629 0.865
O 0.977 0.694 0.386
O 0.629 0.682 0.126
O 0.682 0.726 0.623
Energy 77.62 meV per atom.

O15: a 4.714, b 4.714, c 9.828, α 90.0, β 90.0, γ 120.0
Mg 0.331 0.666 0.467
Ga 0.332 0.667 0.795
B 0.332 0.667 0.124
O 0.369 0.324 0.865
O 0.312 0.271 0.387
O 0.049 0.371 0.125
O 0.019 0.307 0.622
Ga 0.664 0.333 0.524
B 0.665 0.334 0.869
Mg 0.665 0.333 0.212
O 0.675 0.047 0.865
O 0.726 0.041 0.387
O 0.319 0.950 0.125
O 0.284 0.978 0.623
B 0.998 0.999 0.376
B 0.998 0.999 0.632
Mg 0.999 0.000 0.013
O 0.952 0.630 0.865
O 0.956 0.685 0.387
O 0.628 0.679 0.125
O 0.690 0.714 0.623
Energy 83.42 meV per atom.

## Every temperature

Canonical Monte Carlo (mchammer), cooling 16 boxes of 6×12×4 cells with 1440 shared sites, for about 94 kept sweeps at each temperature. Energies are from the lowest ordering in DFT, and ± is the standard error over the boxes. Vibrations are left out. The random limit has 60.04 meV per atom (± 1.63 over refits, for its height over the lowest ordering's fitted energy), and an entropy of 0.1602 k per atom, from which the rest is integrated. Its error grows on cooling, and can take it below zero
| T (K) | Energy (meV/atom) | Heat capacity (k per shared site) | Entropy (k/atom) | Free energy (meV/atom) |
| --- | --- | --- | --- | --- |
| 40000 | 48.46 ± 0.10 | 0.012 ± 0.001 | 0.1586 | −498.09 |
| 16000 | 36.17 ± 0.07 | 0.047 ± 0.002 | 0.1523 | −173.84 |
| 9000 | 25.90 ± 0.06 | 0.101 ± 0.006 | 0.1420 | −84.21 |
| 6000 | 18.32 ± 0.03 | 0.133 ± 0.005 | 0.1298 | −48.77 |
| 4000 | 11.89 ± 0.04 | 0.173 ± 0.008 | 0.1142 | −27.48 |
| 3000 | 8.28 ± 0.04 | 0.178 ± 0.006 | 0.1020 | −18.09 |
| 2400 | 6.09 ± 0.03 | 0.181 ± 0.011 | 0.0925 | −13.03 |
| 2000 | 4.72 ± 0.02 | 0.168 ± 0.007 | 0.0851 | −9.96 |
| 1700 | 3.70 ± 0.02 | 0.133 ± 0.006 | 0.0788 | −7.83 |
| 1450 | 3.00 ± 0.02 | 0.137 ± 0.009 | 0.0736 | −6.19 |
| 1200 | 2.38 ± 0.01 | 0.107 ± 0.003 | 0.0680 | −4.66 |
| 1050 | 2.04 ± 0.01 | 0.097 ± 0.004 | 0.0645 | −3.80 |
| 900 | 1.76 ± 0.01 | 0.082 ± 0.007 | 0.0612 | −2.99 |
| 780 | 1.52 ± 0.01 | 0.075 ± 0.003 | 0.0579 | −2.37 |
| 680 | 1.37 ± 0.01 | 0.076 ± 0.004 | 0.0555 | −1.88 |
| 600 | 1.21 ± 0.01 | 0.079 ± 0.006 | 0.0525 | −1.51 |
| 520 | 1.06 ± 0.00 | 0.085 ± 0.006 | 0.0495 | −1.16 |
| 450 | 0.92 ± 0.00 | 0.095 ± 0.006 | 0.0460 | −0.87 |
| 430 | 0.88 ± 0.00 | 0.111 ± 0.008 | 0.0450 | −0.79 |
| 413 | 0.84 ± 0.01 | 0.097 ± 0.005 | 0.0439 | −0.72 |
| 390 | 0.79 ± 0.00 | 0.112 ± 0.005 | 0.0424 | −0.64 |
| 379 | 0.76 ± 0.00 | 0.123 ± 0.009 | 0.0416 | −0.60 |
| 362 | 0.69 ± 0.01 | 0.219 ± 0.079 | 0.0394 | −0.54 |
| 340 | 0.48 ± 0.07 | 0.328 ± 0.080 | 0.0324 | −0.47 |
| 327 | 0.17 ± 0.10 | 0.403 ± 0.091 | 0.0217 | −0.44 |
| 310 | −0.11 ± 0.10 | 0.283 ± 0.127 | 0.0114 | −0.42 |
| 300 | −0.30 ± 0.07 | 0.086 ± 0.040 | 0.0041 | −0.41 |
| 293 | −0.37 ± 0.06 | 0.075 ± 0.054 | 0.0014 | −0.41 |
| 275 | −0.43 ± 0.03 | 0.032 ± 0.015 | −0.0010 | −0.41 |
| 260 | −0.45 ± 0.02 | 0.010 ± 0.005 | −0.0020 | −0.41 |
| 225 | −0.46 ± 0.02 | 0.002 ± 0.001 | −0.0025 | −0.42 |
| 195 | −0.47 ± 0.02 | 0.000 ± 0.000 | −0.0027 | −0.42 |
| 170 | −0.47 ± 0.02 | 0.000 ± 0.000 | −0.0028 | −0.43 |
| 145 | −0.47 ± 0.02 | 0.004 ± 0.002 | −0.0030 | −0.43 |
| 125 | −0.47 ± 0.01 | 0.000 ± 0.000 | −0.0032 | −0.44 |
| 105 | −0.47 ± 0.01 | 0.000 ± 0.000 | −0.0032 | −0.45 |
| 90 | −0.47 ± 0.01 | 0.000 ± 0.000 | −0.0032 | −0.45 |
| 75 | −0.48 ± 0.01 | 0.007 ± 0.007 | −0.0035 | −0.45 |
| 62 | −0.48 ± 0.01 | 0.000 ± 0.000 | −0.0035 | −0.46 |
| 50 | −0.48 ± 0.01 | 0.000 ± 0.000 | −0.0036 | −0.46 |
| 40 | −0.48 ± 0.01 | 0.024 ± 0.024 | −0.0039 | −0.46 |

Order of Mg/Ga in those boxes. α is the Warren–Cowley parameter of a shell, with its number of neighbours: negative where unlike neighbours are commoner than by chance. The strongest wave's share of the occupations' variance, and the correlation beyond a quarter of the box along each axis (a root mean square), are near 0 without long-range order. Both leave out the order that comes from each element's preference for kinds of site, which the next table has, so they are also 0 in a crystal that is fully ordered in that way
| T (K) | α at 2.77 Å (1.2) | α at 3.10 Å (0.8) | α at 3.44 Å (2.4) | α at 3.69 Å (2.4) | α at 4.69 Å (6) | Strongest wave | Far along a | Far along b | Far along c |
| --- | --- | --- | --- | --- | --- | --- | --- | --- | --- |
| 40000 | 0.058 | −0.002 | −0.055 | −0.003 | 0.007 | 0.018 | 0.03 | 0.03 | 0.03 |
| 16000 | 0.170 | −0.019 | −0.107 | −0.016 | 0.047 | 0.017 | 0.02 | 0.03 | 0.03 |
| 9000 | 0.331 | −0.054 | −0.132 | −0.048 | 0.118 | 0.016 | 0.03 | 0.02 | 0.02 |
| 6000 | 0.479 | −0.079 | −0.143 | −0.072 | 0.198 | 0.015 | 0.02 | 0.02 | 0.02 |
| 4000 | 0.647 | −0.103 | −0.138 | −0.094 | 0.294 | 0.014 | 0.02 | 0.02 | 0.02 |
| 3000 | 0.764 | −0.113 | −0.127 | −0.102 | 0.365 | 0.014 | 0.02 | 0.02 | 0.02 |
| 2400 | 0.843 | −0.116 | −0.112 | −0.109 | 0.412 | 0.013 | 0.02 | 0.02 | 0.02 |
| 2000 | 0.900 | −0.123 | −0.100 | −0.117 | 0.442 | 0.013 | 0.02 | 0.02 | 0.02 |
| 1700 | 0.934 | −0.113 | −0.091 | −0.108 | 0.464 | 0.013 | 0.02 | 0.02 | 0.02 |
| 1450 | 0.962 | −0.106 | −0.080 | −0.102 | 0.480 | 0.013 | 0.02 | 0.02 | 0.02 |
| 1200 | 0.983 | −0.096 | −0.072 | −0.094 | 0.491 | 0.013 | 0.02 | 0.02 | 0.02 |
| 1050 | 0.990 | −0.085 | −0.066 | −0.083 | 0.496 | 0.014 | 0.02 | 0.02 | 0.02 |
| 900 | 0.996 | −0.080 | −0.064 | −0.079 | 0.497 | 0.014 | 0.02 | 0.02 | 0.02 |
| 780 | 0.999 | −0.065 | −0.056 | −0.065 | 0.498 | 0.016 | 0.02 | 0.02 | 0.02 |
| 680 | 0.999 | −0.063 | −0.057 | −0.063 | 0.496 | 0.016 | 0.02 | 0.02 | 0.03 |
| 600 | 1.000 | −0.058 | −0.053 | −0.058 | 0.492 | 0.017 | 0.02 | 0.02 | 0.03 |
| 520 | 1.000 | −0.051 | −0.049 | −0.051 | 0.490 | 0.018 | 0.02 | 0.02 | 0.04 |
| 450 | 1.000 | −0.048 | −0.047 | −0.048 | 0.486 | 0.020 | 0.03 | 0.02 | 0.04 |
| 430 | 1.000 | −0.047 | −0.046 | −0.047 | 0.484 | 0.022 | 0.03 | 0.02 | 0.05 |
| 413 | 1.000 | −0.046 | −0.046 | −0.046 | 0.483 | 0.022 | 0.03 | 0.02 | 0.05 |
| 390 | 1.000 | −0.046 | −0.045 | −0.046 | 0.482 | 0.023 | 0.03 | 0.03 | 0.05 |
| 379 | 1.000 | −0.046 | −0.045 | −0.046 | 0.481 | 0.024 | 0.03 | 0.03 | 0.06 |
| 362 | 1.000 | −0.044 | −0.044 | −0.044 | 0.479 | 0.030 | 0.04 | 0.03 | 0.07 |
| 340 | 1.000 | −0.044 | −0.043 | −0.044 | 0.473 | 0.087 | 0.11 | 0.06 | 0.13 |
| 327 | 1.000 | −0.042 | −0.042 | −0.042 | 0.464 | 0.181 | 0.21 | 0.12 | 0.22 |
| 310 | 1.000 | −0.042 | −0.042 | −0.042 | 0.456 | 0.273 | 0.30 | 0.19 | 0.31 |
| 300 | 1.000 | −0.042 | −0.042 | −0.042 | 0.450 | 0.329 | 0.36 | 0.23 | 0.36 |
| 293 | 1.000 | −0.042 | −0.042 | −0.042 | 0.448 | 0.349 | 0.37 | 0.25 | 0.38 |
| 275 | 1.000 | −0.042 | −0.042 | −0.042 | 0.446 | 0.365 | 0.39 | 0.26 | 0.39 |
| 260 | 1.000 | −0.042 | −0.042 | −0.042 | 0.445 | 0.371 | 0.40 | 0.27 | 0.40 |
| 225 | 1.000 | −0.042 | −0.042 | −0.042 | 0.445 | 0.374 | 0.40 | 0.27 | 0.40 |
| 195 | 1.000 | −0.042 | −0.042 | −0.042 | 0.445 | 0.375 | 0.40 | 0.27 | 0.40 |
| 170 | 1.000 | −0.042 | −0.042 | −0.042 | 0.445 | 0.375 | 0.40 | 0.27 | 0.40 |
| 145 | 1.000 | −0.042 | −0.042 | −0.042 | 0.445 | 0.376 | 0.40 | 0.27 | 0.40 |
| 125 | 1.000 | −0.042 | −0.042 | −0.042 | 0.445 | 0.377 | 0.40 | 0.27 | 0.40 |
| 105 | 1.000 | −0.042 | −0.042 | −0.042 | 0.445 | 0.377 | 0.40 | 0.27 | 0.40 |
| 90 | 1.000 | −0.042 | −0.042 | −0.042 | 0.445 | 0.377 | 0.40 | 0.27 | 0.40 |
| 75 | 1.000 | −0.042 | −0.042 | −0.042 | 0.445 | 0.377 | 0.40 | 0.27 | 0.40 |
| 62 | 1.000 | −0.042 | −0.042 | −0.042 | 0.445 | 0.377 | 0.40 | 0.27 | 0.40 |
| 50 | 1.000 | −0.042 | −0.042 | −0.042 | 0.445 | 0.377 | 0.40 | 0.27 | 0.40 |
| 40 | 1.000 | −0.042 | −0.042 | −0.042 | 0.444 | 0.377 | 0.40 | 0.27 | 0.40 |

The three sizes side by side, as 4×6×2 / 6×6×4 / 6×12×4 cells, with about 2667 / 279 / 94 kept sweeps at each temperature. A larger box whose energy stays above a smaller one's may have fallen out of equilibrium, and its entropy is then too high
| T (K) | Energy (meV/atom) | Heat capacity (k per shared site) | Strongest wave of Mg/Ga |
| --- | --- | --- | --- |
| 40000 | 48.11 / 48.52 / 48.46 | 0.01 / 0.01 / 0.01 | 0.08 / 0.03 / 0.02 |
| 16000 | 35.99 / 36.01 / 36.17 | 0.05 / 0.05 / 0.05 | 0.08 / 0.03 / 0.02 |
| 9000 | 25.65 / 25.88 / 25.90 | 0.10 / 0.10 / 0.10 | 0.08 / 0.03 / 0.02 |
| 6000 | 18.21 / 18.38 / 18.32 | 0.14 / 0.14 / 0.13 | 0.07 / 0.03 / 0.02 |
| 4000 | 11.75 / 11.91 / 11.89 | 0.17 / 0.18 / 0.17 | 0.06 / 0.03 / 0.01 |
| 3000 | 8.23 / 8.24 / 8.28 | 0.18 / 0.18 / 0.18 | 0.06 / 0.02 / 0.01 |
| 2400 | 6.03 / 6.06 / 6.09 | 0.18 / 0.17 / 0.18 | 0.06 / 0.02 / 0.01 |
| 2000 | 4.64 / 4.66 / 4.72 | 0.17 / 0.16 / 0.17 | 0.06 / 0.02 / 0.01 |
| 1700 | 3.68 / 3.71 / 3.70 | 0.15 / 0.15 / 0.13 | 0.06 / 0.02 / 0.01 |
| 1450 | 2.96 / 3.01 / 3.00 | 0.13 / 0.13 / 0.14 | 0.06 / 0.02 / 0.01 |
| 1200 | 2.32 / 2.37 / 2.38 | 0.11 / 0.11 / 0.11 | 0.06 / 0.02 / 0.01 |
| 1050 | 1.99 / 2.03 / 2.04 | 0.10 / 0.10 / 0.10 | 0.06 / 0.02 / 0.01 |
| 900 | 1.70 / 1.73 / 1.76 | 0.09 / 0.09 / 0.08 | 0.06 / 0.03 / 0.01 |
| 780 | 1.49 / 1.52 / 1.52 | 0.09 / 0.08 / 0.08 | 0.06 / 0.03 / 0.02 |
| 680 | 1.30 / 1.34 / 1.37 | 0.09 / 0.08 / 0.08 | 0.07 / 0.03 / 0.02 |
| 600 | 1.16 / 1.20 / 1.21 | 0.09 / 0.09 / 0.08 | 0.07 / 0.03 / 0.02 |
| 520 | 1.00 / 1.06 / 1.06 | 0.10 / 0.10 / 0.08 | 0.08 / 0.03 / 0.02 |
| 450 | 0.84 / 0.91 / 0.92 | 0.12 / 0.10 / 0.10 | 0.09 / 0.04 / 0.02 |
| 430 | 0.78 / 0.88 / 0.88 | 0.16 / 0.10 / 0.11 | 0.09 / 0.04 / 0.02 |
| 413 | 0.71 / 0.82 / 0.84 | 0.22 / 0.12 / 0.10 | 0.11 / 0.04 / 0.02 |
| 390 | 0.59 / 0.76 / 0.79 | 0.35 / 0.11 / 0.11 | 0.13 / 0.04 / 0.02 |
| 379 | 0.47 / 0.75 / 0.76 | 0.51 / 0.13 / 0.12 | 0.15 / 0.04 / 0.02 |
| 362 | 0.10 / 0.69 / 0.69 | 0.75 / 0.14 / 0.22 | 0.25 / 0.05 / 0.03 |
| 340 | −0.25 / 0.59 / 0.48 | 0.42 / 0.27 / 0.33 | 0.34 / 0.06 / 0.09 |
| 327 | −0.38 / 0.47 / 0.17 | 0.19 / 0.33 / 0.40 | 0.38 / 0.09 / 0.18 |
| 310 | −0.44 / 0.14 / −0.11 | 0.07 / 0.43 / 0.28 | 0.39 / 0.18 / 0.27 |
| 300 | −0.44 / −0.02 / −0.30 | 0.05 / 0.32 / 0.09 | 0.40 / 0.21 / 0.33 |
| 293 | −0.45 / −0.16 / −0.37 | 0.04 / 0.27 / 0.07 | 0.39 / 0.28 / 0.35 |
| 275 | −0.46 / −0.27 / −0.43 | 0.03 / 0.07 / 0.03 | 0.39 / 0.30 / 0.37 |
| 260 | −0.47 / −0.31 / −0.45 | 0.02 / 0.02 / 0.01 | 0.39 / 0.31 / 0.37 |
| 225 | −0.48 / −0.32 / −0.46 | 0.00 / 0.01 / 0.00 | 0.39 / 0.31 / 0.37 |
| 195 | −0.48 / −0.33 / −0.47 | 0.00 / 0.00 / 0.00 | 0.39 / 0.31 / 0.37 |
| 170 | −0.48 / −0.33 / −0.47 | 0.00 / 0.00 / 0.00 | 0.39 / 0.31 / 0.38 |
| 145 | −0.48 / −0.33 / −0.47 | 0.00 / 0.00 / 0.00 | 0.39 / 0.31 / 0.38 |
| 125 | −0.48 / −0.33 / −0.47 | 0.00 / 0.00 / 0.00 | 0.39 / 0.31 / 0.38 |
| 105 | −0.48 / −0.33 / −0.47 | 0.00 / 0.00 / 0.00 | 0.39 / 0.31 / 0.38 |
| 90 | −0.48 / −0.33 / −0.47 | 0.00 / 0.00 / 0.00 | 0.39 / 0.31 / 0.38 |
| 75 | −0.48 / −0.33 / −0.48 | 0.00 / 0.00 / 0.01 | 0.39 / 0.31 / 0.38 |
| 62 | −0.48 / −0.33 / −0.48 | 0.00 / 0.00 / 0.00 | 0.39 / 0.31 / 0.38 |
| 50 | −0.48 / −0.33 / −0.48 | 0.00 / 0.00 / 0.00 | 0.39 / 0.31 / 0.38 |
| 40 | −0.48 / −0.33 / −0.48 | 0.00 / 0.00 / 0.02 | 0.39 / 0.31 / 0.38 |
